# Inelastic neutron scattering: TaVAu2O6, polymorph S6

The nominal charges in TaVAu2O6 are Ta +5, V +5, Au +1 and O -2.

Inelastic neutron scattering of polymorph S6: peaks of a powder's coherent one-phonon spectrum at 20 K, from the learned potential's phonons, averaged over Q from 2 to 10 1/Å
A peak is a bin, 1.30 meV wide, that stands over three combined standard errors above the dip between it and any higher one. The search starts after the first bin that lies wholly above 0.1 THz, and at most the ten highest are listed.
| Energy (meV) | THz | S (fm² per meV and atom) | Standard error of S over ten batches of directions |
| --- | --- | --- | --- |
| 7.2 | 1.73 | 0.1160 | ±0.0027 |
| 24.1 | 5.83 | 0.0769 | ±0.0012 |
| 33.2 | 8.03 | 0.0616 | ±0.0015 |
| 42.3 | 10.23 | 0.0396 | ±0.0010 |
| 44.9 | 10.86 | 0.0391 | ±0.0008 |
| 58.0 | 14.01 | 0.0307 | ±0.0008 |
| 63.2 | 15.27 | 0.0278 | ±0.0007 |
| 65.8 | 15.90 | 0.0289 | ±0.0006 |
| 81.4 | 19.68 | 0.0184 | ±0.0003 |
| 106.1 | 25.66 | 0.0151 | ±0.0002 |

Limits and warnings
The bars cover the sampling alone. Incoherent scattering, absorption, scattering by several phonons and the modes' widths are left out, as is which Q and E an instrument can reach.
With the force constants interpolated between the supercell's own wave vectors, S6 has imaginary modes down to 0.09i THz, which are left out of any sum that meets them. At q = (−9/29, −1/29, 4/29) in the conventional cell's reciprocal axes, interpolation gives 0.09i THz, and a supercell that holds that wave vector gives 0.49 THz. So that mode is an artefact of the interpolation.
No separate long-range electric term is added to the phonons, so the splitting of longitudinal from transverse optical modes is missing at Γ and rough near it.

Wall time and hardware
The phonons, the pair distributions and the neutron spectra together, in the learned potential, for S6 (40 atoms in the cell): 75 s on one H100 and 20 CPU cores, both shared with up to five other calculations.
